# Self-consistent phonons for F1-1: Si4SnPbO12

Its self-consistent runs, the preliminary ones and those for corrections included. Energies and band edges depend on the cutoff and k-points, and different programs and functionals share no zero. A gap that is reported also takes in k-points off these meshes
| Program | Functional | Cutoff (eV) | Cell | Å³/atom | k-points | Energy (eV) | Band edges on its mesh (eV) | Pressure (GPa) | Largest force (eV/Å) |
| --- | --- | --- | --- | --- | --- | --- | --- | --- | --- |
| Our DFT code | r2scan+rvv10 | 500 | Pb1Sn1Si4O12 | 9.348 | 12 | −27341.16239 | 9.0552 11.3514 | −0.421 | 0.0342 |
| Our DFT code | r2scan+rvv10 | 500 | Pb1Sn1Si4O12 | 9.333 | 12 | −27341.16291 | 9.0797 11.3997 | 0.007 | 0.0021 |
| Our DFT code | r2scan+rvv10 | 500 | Pb1Sn1Si4O12 | 9.333 | 40 | −27341.16310 | 9.0902 11.3999 | 0.009 | 0.0018 |
| Our DFT code | r2scan+rvv10 | 500 | Pb1Sn1Si4O12 | 9.333 | 41 | −27341.16317 | 9.0795 11.5815 | 0.009 | 0.0018 |
| Our DFT code | r2scan+rvv10 | 500 | Pb3Sn3Si12O36 | 9.541 | 14 | −82015.57659 | 9.2965 10.7508 | −1.835 | 5.7861 |
| Our DFT code | r2scan+rvv10 | 500 | Pb3Sn3Si12O36 | 9.541 | 14 | −82016.85174 | 9.2117 10.9911 | −2.570 | 4.5477 |
| Our DFT code | r2scan+rvv10 | 500 | Pb3Sn3Si12O36 | 9.541 | 14 | −82016.55787 | 9.1147 10.8621 | −0.008 | 6.3950 |
| Our DFT code | r2scan+rvv10 | 500 | Pb3Sn3Si12O36 | 9.541 | 14 | −82017.23599 | 9.1342 10.7465 | −2.556 | 5.4534 |
| Our DFT code | r2scan+rvv10 | 500 | Pb3Sn3Si12O36 | 9.541 | 14 | −82015.99972 | 9.2172 10.8489 | −1.280 | 7.6859 |
| Our DFT code | r2scan+rvv10 | 500 | Pb3Sn3Si12O36 | 9.541 | 14 | −82016.40857 | 9.1023 11.0999 | −1.476 | 6.3039 |
| Our DFT code | r2scan+rvv10 | 500 | Pb3Sn3Si12O36 | 9.541 | 14 | −82016.70651 | 9.1037 11.0657 | −1.496 | 4.5037 |
| Our DFT code | r2scan+rvv10 | 500 | Pb3Sn3Si12O36 | 9.541 | 14 | −82017.12864 | 9.7735 10.7909 | −2.849 | 4.6186 |
| Our DFT code | r2scan+rvv10 | 500 | Pb3Sn3Si12O36 | 9.541 | 14 | −82017.90976 | 9.2189 11.0316 | −3.359 | 4.5205 |
| Our DFT code | r2scan+rvv10 | 500 | Pb3Sn3Si12O36 | 9.541 | 14 | −82016.86268 | 9.0357 10.6790 | −0.506 | 7.7113 |
| Our DFT code | r2scan+rvv10 | 500 | Pb3Sn3Si12O36 | 9.541 | 14 | −82015.89055 | 9.1984 10.9007 | −2.803 | 5.3603 |
| Our DFT code | r2scan+rvv10 | 500 | Pb3Sn3Si12O36 | 9.541 | 14 | −82016.13538 | 9.1662 11.1496 | −3.149 | 4.6275 |
